# A swap for S556: LiLaYGe3Se9Cl

Its self-consistent runs, the preliminary ones and those for corrections included. Energies and band edges depend on the program, functional, cutoff and k-points. A gap that is reported also takes in k-points off these meshes. Identical rows are listed once
| Program | Functional | Cutoff (eV) | Cell | Å³/atom | k-points | Energy (eV) | Band edges on its mesh (eV) | Pressure (GPa) | Largest force (eV/Å) |
| --- | --- | --- | --- | --- | --- | --- | --- | --- | --- |
| Our DFT code | r2scan+rvv10 | 500 | Li1La1Y1Ge3Se9Cl1 | 26.636 | 16 | −73622.25791 | 6.3082 7.6462 | −0.135 | 0.0303 |
| Our DFT code | r2scan+rvv10 | 500 | Li1La1Y1Ge3Se9Cl1 | 26.570 | 16 | −73622.25842 | 6.3381 7.6830 | −0.002 | 0.0103 |
| Our DFT code | r2scan+rvv10 | 500 | Li1La1Y1Ge3Se9Cl1 | 26.570 | 58 | −73622.25806 | 6.3385 7.5209 | −0.001 | 0.0111 |
| Our DFT code | r2scan+rvv10 | 500 | Ge12Li4La4Y4Se36Cl4 | 26.570 | 3 | −294488.13891 | 6.5632 7.4846 | 0.257 | 0.0119 |
| Our DFT code | r2scan+rvv10 (spin) | 500 | Ge12Li4La4Y4Se36Cl4 | 26.570 | 3 | −294488.13891 | 6.5632 7.4846 | 0.257 | 0.0119 |
| Our DFT code | r2scan+rvv10 | 500 | Li4Y4La4Ge12Se36Cl4 | 26.570 | 3 | −294488.47491 | 6.3547 7.5390 | 0.211 | 0.0116 |
| Our DFT code | r2scan+rvv10 (spin) | 500 | Li4Y4La4Ge12Se36Cl4 | 26.570 | 3 | −294488.47491 | 6.3547 7.5390 | 0.211 | 0.0117 |
| Our DFT code | r2scan+rvv10 | 500 | Li4Y4La4Ge12Se36Cl4 | 26.570 | 3 | −294488.45117 | 6.3493 7.5335 | 0.210 | 0.0102 |
| Our DFT code | r2scan+rvv10 (spin) | 500 | Li4Y4La4Ge12Se36Cl4 | 26.570 | 3 | −294488.45117 | 6.3493 7.5335 | 0.210 | 0.0102 |
| Our DFT code | r2scan+rvv10 | 500 | Li1La1Y1Ge3Se9Cl1 | 26.570 | 25 | −73622.25735 | 6.3388 7.6389 | −0.001 | 0.0115 |
| Our DFT code | r2scan+rvv10 | 500 | Li1La1Y1Ge3Se9Cl1 | 26.570 | 16 | −73622.25842 | 6.3381 7.6830 |  |  |
| Our DFT code | r2scan+rvv10 | 500 | Li1La1Y1Ge3Se9Cl1 | 26.570 | 10 | −73622.25055 | 6.3396 7.5209 | 0.002 | 0.0148 |
| Our DFT code | r2scan+rvv10 | 500 | Li4Y4La4Ge12Se36Cl4 | 26.570 | 7 | −294488.50197 | 6.3540 7.6497 | 0.209 | 0.0117 |
| Our DFT code | r2scan+rvv10 | 500 | Li4Y4La4Ge12Se36Cl4 | 26.570 | 7 | −294488.47798 | 6.3487 7.6447 | 0.208 | 0.0130 |
| Our DFT code | r2scan+rvv10 | 500 | Li4La4Y4Ge12Se36Cl4 | 26.570 | 3 | −294489.00249 | 6.3398 7.5241 | 0.022 | 0.0113 |
